# A search for hops corrected by DFT for S5: Ba2AuF7

Its self-consistent runs
| Program | Functional | Cutoff (eV) | Cell | Å³/atom | k-points | Energy (eV) | Pressure (GPa) | Largest force (eV/Å) |
| --- | --- | --- | --- | --- | --- | --- | --- | --- |
| VASP | r2scan+rvv10 (charge +1) | 600 | Ba12Au6F41 | 16.592 | 1 | −923.75529 | −1.663 | 0.2792 |
| VASP | r2scan+rvv10 (charge +1) | 600 | Ba12Au6F41 | 16.592 | 1 | −923.80999 | −1.245 | 0.0601 |
| VASP | r2scan+rvv10 (charge +1) | 600 | Ba12Au6F41 | 16.592 | 1 | −923.52502 | −1.362 | 0.3495 |
| VASP | r2scan+rvv10 (charge +1) | 600 | Ba12Au6F41 | 16.592 | 1 | −923.57744 | −0.936 | 0.0555 |
| VASP | r2scan+rvv10 (charge +1) | 600 | Ba12Au6F41 | 16.592 | 1 | −923.52693 | −1.343 | 0.2910 |
| VASP | r2scan+rvv10 (charge +1) | 600 | Ba12Au6F41 | 16.592 | 1 | −923.58022 | −0.950 | 0.0416 |
| VASP | r2scan+rvv10 (charge +1) | 600 | Ba12Au6F41 | 16.592 | 1 | −923.48106 | −1.338 | 0.2688 |
| VASP | r2scan+rvv10 (charge +1) | 600 | Ba12Au6F41 | 16.592 | 1 | −923.53548 | −0.931 | 0.0462 |
| VASP | r2scan+rvv10 (charge +1) | 600 | Ba12Au6F41 | 16.592 | 1 | −923.54248 | −0.956 | 0.0662 |
| VASP | r2scan+rvv10 (charge +1) | 600 | Ba12Au6F41 | 16.592 | 1 | −923.48393 | −1.356 | 0.2833 |
| VASP | r2scan+rvv10 (charge +1) | 600 | Ba12Au6F41 | 16.592 | 1 | −923.53559 | −0.937 | 0.0416 |
| VASP | r2scan+rvv10 (charge +1) | 600 | Ba12Au6F41 | 16.592 | 1 | −923.54436 | −0.953 | 0.0729 |
| VASP | r2scan+rvv10 (charge +1) | 600 | Ba12Au6F41 | 16.592 | 1 | −923.50340 | −1.368 | 0.2916 |
| VASP | r2scan+rvv10 (charge +1) | 600 | Ba12Au6F41 | 16.592 | 1 | −923.55518 | −0.969 | 0.0445 |
| VASP | r2scan+rvv10 (charge +1) | 600 | Ba12Au6F41 | 16.592 | 1 | −923.55616 | −0.975 | 0.0452 |
| VASP | r2scan+rvv10 (charge +1) | 600 | Ba12Au6F41 | 16.592 | 1 | −923.50590 | −1.383 | 0.2871 |
| VASP | r2scan+rvv10 (charge +1) | 600 | Ba12Au6F41 | 16.592 | 1 | −923.55549 | −0.968 | 0.0457 |
| VASP | r2scan+rvv10 (charge +1) | 600 | Ba12Au6F41 | 16.592 | 1 | −923.55566 | −0.968 | 0.0488 |
| VASP | r2scan+rvv10 (charge +1) | 600 | Ba12Au6F41 | 16.592 | 1 | −923.47496 | −1.358 | 0.2871 |
| VASP | r2scan+rvv10 (charge +1) | 600 | Ba12Au6F41 | 16.592 | 1 | −923.53532 | −0.928 | 0.0484 |
| VASP | r2scan+rvv10 (charge +1) | 600 | Ba12Au6F41 | 16.592 | 1 | −923.53907 | −0.924 | 0.0469 |
